# Phonons of MgAl2At8 in DFT: MgAlAt5

Calculated with VASP (r²SCAN+rVV10) and phonopy.

## The displacements

| Run | Atom | Displacement (Å) | Energy above the undisplaced cell (meV) | Restoring force over displacement (eV/Å²) | Electronic steps |
| --- | --- | --- | --- | --- | --- |
| 1 | Mg 1 | 0.0200 0.0000 0.0000 | 0.54 | 2.681 | 12 |
| 2 | Mg 1 | −0.0080 0.0183 −0.0000 | 0.36 | 2.433 | 13 |
| 3 | Mg 1 | 0.0079 0.0015 0.0183 | 0.59 | 3.538 | 12 |
| 4 | Mg 2 | 0.0200 0.0000 0.0000 | 0.42 | 2.647 | 12 |
| 5 | Mg 2 | −0.0080 0.0183 −0.0000 | 0.38 | 2.442 | 12 |
| 6 | Mg 2 | 0.0079 0.0015 0.0183 | 0.53 | 3.574 | 12 |
| 7 | Al 3 | 0.0200 0.0000 0.0000 | 1.59 | 8.759 | 13 |
| 8 | Al 3 | −0.0080 0.0183 −0.0000 | 1.79 | 7.514 | 13 |
| 9 | Al 3 | 0.0079 0.0015 0.0183 | 1.82 | 9.224 | 12 |
| 10 | Al 4 | 0.0200 0.0000 0.0000 | 2.35 | 8.795 | 12 |
| 11 | Al 4 | −0.0080 0.0183 −0.0000 | 1.44 | 9.071 | 12 |
| 12 | Al 4 | 0.0079 0.0015 0.0183 | 1.67 | 7.735 | 12 |
| 13 | Al 5 | 0.0200 0.0000 0.0000 | 2.05 | 8.759 | 12 |
| 14 | Al 5 | −0.0080 0.0183 −0.0000 | 0.97 | 7.691 | 12 |
| 15 | Al 5 | 0.0079 0.0015 0.0183 | 2.05 | 9.015 | 12 |
| 16 | Al 6 | 0.0200 0.0000 0.0000 | 1.74 | 8.913 | 13 |
| 17 | Al 6 | −0.0080 0.0183 −0.0000 | 1.51 | 8.817 | 13 |
| 18 | Al 6 | 0.0079 0.0015 0.0183 | 1.48 | 7.834 | 12 |
| 19 | At 7 | 0.0200 0.0000 0.0000 | 1.54 | 5.955 | 12 |
| 20 | At 7 | −0.0080 0.0183 −0.0000 | 0.37 | 1.433 | 12 |
| 21 | At 7 | 0.0079 0.0015 0.0183 | 0.80 | 2.489 | 12 |
| 22 | At 8 | 0.0200 0.0000 0.0000 | 1.38 | 5.881 | 12 |
| 23 | At 8 | −0.0080 0.0183 −0.0000 | 1.24 | 6.192 | 11 |
| 24 | At 8 | 0.0079 0.0015 0.0183 | 0.10 | 1.418 | 12 |
| 25 | At 9 | 0.0200 0.0000 0.0000 | 1.00 | 5.661 | 12 |
| 26 | At 9 | −0.0080 0.0183 −0.0000 | 0.25 | 1.452 | 13 |
| 27 | At 9 | 0.0079 0.0015 0.0183 | 0.50 | 2.536 | 12 |
| 28 | At 10 | 0.0200 0.0000 0.0000 | 1.15 | 5.694 | 13 |
| 29 | At 10 | −0.0080 0.0183 −0.0000 | 1.59 | 6.553 | 12 |
| 30 | At 10 | 0.0079 0.0015 0.0183 | 0.25 | 1.458 | 12 |
| 31 | At 11 | 0.0200 0.0000 0.0000 | 0.70 | 4.859 | 12 |
| 32 | At 11 | −0.0080 0.0183 −0.0000 | 1.53 | 5.588 | 12 |
| 33 | At 11 | 0.0079 0.0015 0.0183 | 0.90 | 3.058 | 12 |
| 34 | At 12 | 0.0200 0.0000 0.0000 | 0.90 | 4.934 | 12 |
| 35 | At 12 | −0.0080 0.0183 −0.0000 | 0.13 | 1.614 | 12 |
| 36 | At 12 | 0.0079 0.0015 0.0183 | 0.67 | 4.112 | 12 |
| 37 | At 13 | 0.0200 0.0000 0.0000 | 1.12 | 5.025 | 12 |
| 38 | At 13 | −0.0080 0.0183 −0.0000 | 1.22 | 5.294 | 12 |
| 39 | At 13 | 0.0079 0.0015 0.0183 | 0.76 | 3.000 | 12 |
| 40 | At 14 | 0.0200 0.0000 0.0000 | 1.15 | 5.188 | 12 |
| 41 | At 14 | −0.0080 0.0183 −0.0000 | 0.77 | 1.595 | 12 |
| 42 | At 14 | 0.0079 0.0015 0.0183 | 1.26 | 4.210 | 12 |
| 43 | At 15 | 0.0200 0.0000 0.0000 | 0.13 | 2.065 | 12 |
| 44 | At 15 | −0.0080 0.0183 −0.0000 | 0.84 | 3.136 | 11 |
| 45 | At 15 | 0.0079 0.0015 0.0183 | 0.57 | 4.029 | 12 |
| 46 | At 16 | 0.0200 0.0000 0.0000 | 0.28 | 2.084 | 12 |
| 47 | At 16 | −0.0080 0.0183 −0.0000 | 0.82 | 3.910 | 12 |
| 48 | At 16 | 0.0079 0.0015 0.0183 | 0.04 | 3.323 | 12 |
| 49 | At 17 | 0.0200 0.0000 0.0000 | 0.34 | 2.064 | 13 |
| 50 | At 17 | −0.0080 0.0183 −0.0000 | 0.79 | 3.222 | 12 |
| 51 | At 17 | 0.0079 0.0015 0.0183 | 0.62 | 4.003 | 12 |
| 52 | At 18 | 0.0200 0.0000 0.0000 | 0.50 | 2.138 | 12 |
| 53 | At 18 | −0.0080 0.0183 −0.0000 | 0.81 | 3.840 | 12 |
| 54 | At 18 | 0.0079 0.0015 0.0183 | 1.04 | 3.408 | 12 |
| 55 | At 19 | 0.0200 0.0000 0.0000 | 0.32 | 2.053 | 12 |
| 56 | At 19 | −0.0080 0.0183 −0.0000 | 0.79 | 4.217 | 12 |
| 57 | At 19 | 0.0079 0.0015 0.0183 | 1.15 | 5.753 | 12 |
| 58 | At 20 | 0.0200 0.0000 0.0000 | 0.50 | 2.077 | 12 |
| 59 | At 20 | −0.0080 0.0183 −0.0000 | 0.28 | 3.094 | 12 |
| 60 | At 20 | 0.0079 0.0015 0.0183 | 1.31 | 5.816 | 12 |
| 61 | At 21 | 0.0200 0.0000 0.0000 | 0.25 | 2.069 | 12 |
| 62 | At 21 | −0.0080 0.0183 −0.0000 | 0.86 | 4.387 | 12 |
| 63 | At 21 | 0.0079 0.0015 0.0183 | 1.21 | 6.022 | 12 |
| 64 | At 22 | 0.0200 0.0000 0.0000 | 0.08 | 2.044 | 12 |
| 65 | At 22 | −0.0080 0.0183 −0.0000 | 0.58 | 3.075 | 12 |
| 66 | At 22 | 0.0079 0.0015 0.0183 | 0.91 | 5.524 | 13 |
| 67 | Mg 1 | −0.0200 −0.0000 −0.0000 | 0.53 | 2.674 | 12 |
| 68 | Mg 1 | 0.0080 −0.0183 0.0000 | 0.62 | 2.479 | 12 |
| 69 | Mg 1 | −0.0079 −0.0015 −0.0183 | 0.83 | 3.532 | 13 |
| 70 | Mg 2 | −0.0200 −0.0000 −0.0000 | 0.64 | 2.656 | 12 |
| 71 | Mg 2 | 0.0080 −0.0183 0.0000 | 0.59 | 2.394 | 12 |
| 72 | Mg 2 | −0.0079 −0.0015 −0.0183 | 0.90 | 3.579 | 13 |
| 73 | Al 3 | −0.0200 −0.0000 −0.0000 | 1.92 | 8.807 | 12 |
| 74 | Al 3 | 0.0080 −0.0183 0.0000 | 1.25 | 7.686 | 13 |
| 75 | Al 3 | −0.0079 −0.0015 −0.0183 | 1.83 | 9.026 | 12 |
| 76 | Al 4 | −0.0200 −0.0000 −0.0000 | 1.17 | 8.834 | 12 |
| 77 | Al 4 | 0.0080 −0.0183 0.0000 | 2.14 | 8.815 | 12 |
| 78 | Al 4 | −0.0079 −0.0015 −0.0183 | 1.46 | 7.881 | 13 |
| 79 | Al 5 | −0.0200 −0.0000 −0.0000 | 1.45 | 8.707 | 12 |
| 80 | Al 5 | 0.0080 −0.0183 0.0000 | 2.07 | 7.511 | 12 |
| 81 | Al 5 | −0.0079 −0.0015 −0.0183 | 1.59 | 9.209 | 12 |
| 82 | Al 6 | −0.0200 −0.0000 −0.0000 | 1.81 | 8.871 | 13 |
| 83 | Al 6 | 0.0080 −0.0183 0.0000 | 2.06 | 9.055 | 12 |
| 84 | Al 6 | −0.0079 −0.0015 −0.0183 | 1.62 | 7.681 | 13 |
| 85 | At 7 | −0.0200 −0.0000 −0.0000 | 0.78 | 5.656 | 12 |
| 86 | At 7 | 0.0080 −0.0183 0.0000 | 0.20 | 1.453 | 12 |
| 87 | At 7 | −0.0079 −0.0015 −0.0183 | 0.20 | 2.516 | 12 |
| 88 | At 8 | −0.0200 −0.0000 −0.0000 | 0.92 | 5.633 | 12 |
| 89 | At 8 | 0.0080 −0.0183 0.0000 | 1.30 | 6.531 | 12 |
| 90 | At 8 | −0.0079 −0.0015 −0.0183 | 0.48 | 1.455 | 12 |
| 91 | At 9 | −0.0200 −0.0000 −0.0000 | 1.31 | 5.958 | 12 |
| 92 | At 9 | 0.0080 −0.0183 0.0000 | 0.33 | 1.433 | 12 |
| 93 | At 9 | −0.0079 −0.0015 −0.0183 | 0.50 | 2.508 | 13 |
| 94 | At 10 | −0.0200 −0.0000 −0.0000 | 1.18 | 5.957 | 12 |
| 95 | At 10 | 0.0080 −0.0183 0.0000 | 0.96 | 6.208 | 12 |
| 96 | At 10 | −0.0079 −0.0015 −0.0183 | 0.34 | 1.434 | 12 |
| 97 | At 11 | −0.0200 −0.0000 −0.0000 | 1.29 | 5.097 | 12 |
| 98 | At 11 | 0.0080 −0.0183 0.0000 | 0.65 | 5.325 | 12 |
| 99 | At 11 | −0.0079 −0.0015 −0.0183 | 0.32 | 2.989 | 13 |
| 100 | At 12 | −0.0200 −0.0000 −0.0000 | 1.13 | 5.206 | 12 |
| 101 | At 12 | 0.0080 −0.0183 0.0000 | 0.52 | 1.591 | 12 |
| 102 | At 12 | −0.0079 −0.0015 −0.0183 | 1.00 | 4.200 | 12 |
| 103 | At 13 | −0.0200 −0.0000 −0.0000 | 0.84 | 4.818 | 13 |
| 104 | At 13 | 0.0080 −0.0183 0.0000 | 0.95 | 5.585 | 12 |
| 105 | At 13 | −0.0079 −0.0015 −0.0183 | 0.44 | 3.057 | 12 |
| 106 | At 14 | −0.0200 −0.0000 −0.0000 | 0.86 | 4.880 | 12 |
| 107 | At 14 | 0.0080 −0.0183 0.0000 | −0.12 | 1.623 | 12 |
| 108 | At 14 | −0.0079 −0.0015 −0.0183 | 0.42 | 4.133 | 13 |
| 109 | At 15 | −0.0200 −0.0000 −0.0000 | 0.70 | 2.111 | 12 |
| 110 | At 15 | 0.0080 −0.0183 0.0000 | 0.43 | 3.227 | 12 |
| 111 | At 15 | −0.0079 −0.0015 −0.0183 | 1.02 | 3.989 | 12 |
| 112 | At 16 | −0.0200 −0.0000 −0.0000 | 0.55 | 2.086 | 13 |
| 113 | At 16 | 0.0080 −0.0183 0.0000 | 0.73 | 3.867 | 12 |
| 114 | At 16 | −0.0079 −0.0015 −0.0183 | 1.32 | 3.435 | 13 |
| 115 | At 17 | −0.0200 −0.0000 −0.0000 | 0.48 | 2.024 | 12 |
| 116 | At 17 | 0.0080 −0.0183 0.0000 | 0.49 | 3.167 | 12 |
| 117 | At 17 | −0.0079 −0.0015 −0.0183 | 0.99 | 4.040 | 12 |
| 118 | At 18 | −0.0200 −0.0000 −0.0000 | 0.34 | 2.062 | 12 |
| 119 | At 18 | 0.0080 −0.0183 0.0000 | 0.74 | 3.925 | 12 |
| 120 | At 18 | −0.0079 −0.0015 −0.0183 | 0.29 | 3.301 | 13 |
| 121 | At 19 | −0.0200 −0.0000 −0.0000 | 0.50 | 2.056 | 12 |
| 122 | At 19 | 0.0080 −0.0183 0.0000 | 0.92 | 4.355 | 11 |
| 123 | At 19 | −0.0079 −0.0015 −0.0183 | 1.21 | 6.105 | 12 |
| 124 | At 20 | −0.0200 −0.0000 −0.0000 | 0.32 | 2.068 | 12 |
| 125 | At 20 | 0.0080 −0.0183 0.0000 | 0.95 | 3.087 | 12 |
| 126 | At 20 | −0.0079 −0.0015 −0.0183 | 0.95 | 5.515 | 12 |
| 127 | At 21 | −0.0200 −0.0000 −0.0000 | 0.58 | 2.082 | 12 |
| 128 | At 21 | 0.0080 −0.0183 0.0000 | 0.87 | 4.269 | 13 |
| 129 | At 21 | −0.0079 −0.0015 −0.0183 | 1.15 | 5.761 | 13 |
| 130 | At 22 | −0.0200 −0.0000 −0.0000 | 0.75 | 2.070 | 12 |
| 131 | At 22 | 0.0080 −0.0183 0.0000 | 0.65 | 3.050 | 12 |
| 132 | At 22 | −0.0079 −0.0015 −0.0183 | 1.36 | 5.811 | 13 |

## The run that the report quotes

```
DAV:   7    -0.996057033813E+03   -0.18754E-04   -0.11153E-04  4448   0.693E-02    0.239E-02
DAV:   8    -0.996057024276E+03    0.95373E-05   -0.16276E-05  4008   0.538E-02    0.161E-02
DAV:   9    -0.996057028519E+03   -0.42437E-05   -0.63279E-06  3392   0.209E-02    0.110E-02
DAV:  10    -0.996057023951E+03    0.45679E-05   -0.85697E-07  1976   0.181E-02    0.114E-02
DAV:  11    -0.996057025580E+03   -0.16284E-05   -0.49380E-07  1688   0.753E-03    0.748E-04
DAV:  12    -0.996057024803E+03    0.77658E-06   -0.26567E-07  1632   0.724E-03    0.380E-03
DAV:  13    -0.996057025088E+03   -0.28492E-06   -0.14644E-07  1600   0.327E-03
   1 F= -.99605703E+03 E0= -.99605703E+03  d E =-.268585E-25
```

```
  FREE ENERGIE OF THE ION-ELECTRON SYSTEM (eV)
  ---------------------------------------------------
  free  energy   TOTEN  =      -996.05702509 eV

  energy  without entropy=     -996.05702509  energy(sigma->0) =     -996.05702509
 POSITION                                       TOTAL-FORCE (eV/Angst)
 -----------------------------------------------------------------------------------
      4.46404      7.84953      2.56706         0.000796      0.004241     -0.009010
      4.39709      3.16683      7.71786         0.004180      0.009738      0.007289
      2.17606      4.07223      4.83886         0.007615     -0.011701     -0.002485
      6.64328      1.45870      0.29561        -0.031215      0.007304      0.006070
      6.68874      6.96460      5.45200        -0.012392      0.024310     -0.010386
      2.26666      9.56200      9.98309        -0.176869      0.037304      0.020189
      8.94437      2.56816      4.60616        -0.018072     -0.013389     -0.007855
      4.53042      2.97192      0.52571        -0.009691     -0.004703      0.014957
     -0.07285      8.46141      5.68734         0.006673      0.004983     -0.003204
      4.36661      8.06528      9.73646         0.095239     -0.078979     -0.005807
      4.38662      2.54014      4.80145         0.015433     -0.018029     -0.018764
     -0.02404      2.97336      0.33626         0.007100      0.013710      0.005577
      4.48141      8.50465      5.48707        -0.007327     -0.009592     -0.005790
      8.91003      8.05073      9.95043         0.060048      0.015735     -0.008082
      2.11841      5.81111      2.79550         0.015275     -0.006150      0.008387
      2.12948      9.89296      2.30942         0.006233      0.001016      0.032569
      6.73231      5.22551      7.49118         0.002424     -0.007446      0.010496
      6.74175      1.13435      7.97045         0.003634     -0.002748     -0.022192
      2.30976      5.27807      7.21073         0.002838      0.005057     -0.000384
     11.19804      1.06638      8.23971        -0.003394      0.016283     -0.008956
      6.54564      5.74275      3.08731         0.007753      0.003353     -0.003822
     -2.32109      9.94085      2.04621         0.023718      0.009702      0.001202
 -----------------------------------------------------------------------------------
    total drift:                               -0.000129      0.000002     -0.000734
```

## Frequencies at the wave vectors that the supercell holds, in THz

Further known sources of error: the phonons' missing dipole–dipole term.
